# Thermal expansion and heat capacity: Na4Tl2Zn12Ag3Hg3Au36, polymorph S1779

The nominal charges in Na4Tl2Zn12Ag3Hg3Au36 are Na +1, Tl +1, Zn +2, Ag +1, Hg +1 and Au -1.

Thermal expansion and heat capacity of polymorph S1779, from harmonic phonons in the learned potential
| At 300 K | Value | Error bar | The bar covers |
| --- | --- | --- | --- |
| Volume expansion, first order (10⁻⁶/K) | 54.6 | ±9.8 | supercell, mesh and strain; the two theories |
| Volume expansion, quasi-harmonic over volume (10⁻⁶/K) | 64.4 | ±9.8 | the two theories; the fit's range |
| Grüneisen parameter, αBV/Cv | 2.85 | ±0.51 | supercell, mesh and strain; the two theories |
| Cp (J/(K mol of atoms)) | 25.46 | ±0.37 | supercell, mesh and strain; the expansion's bar |
| Vibrational entropy (J/(K mol of atoms)) | 45.78 | ±0.01 | supercell, mesh and strain |
| Static bulk modulus (GPa) | 126.6 | ±0.1 | supercell, mesh and strain |
| Bulk modulus, quasi-harmonic over volume (GPa) | 110.1 | ±0.5 | the fit's range |
| Cp (J/(g K)) | 0.164 | ±0.002 | supercell, mesh and strain; the expansion's bar |
| Debye temperature of the hot limit, from the mean square frequency (K) | 221 | not calculated | nothing |

Linear expansion of S1779 at 300 K, to first order (10⁻⁶/K)
| Run | Along a | Along b | Along c | Least principal value | Middle | Greatest |
| --- | --- | --- | --- | --- | --- | --- |
| Main | 29.5 | 2.9 | 29.0 | −3.4 | 28.3 | 29.8 |
| Repeated with other settings | 29.1 | 3.4 | 28.7 | −2.6 | 27.6 | 29.5 |

Against temperature
| T (K) | Volume expansion, first order (10⁻⁶/K) | Volume expansion, quasi-harmonic over volume (10⁻⁶/K) | Cp, first order (J/(g K)) | Bulk modulus, quasi-harmonic over volume (GPa) |
| --- | --- | --- | --- | --- |
| 100 | 46.7 | 49.4 | 0.133 | 121.1 |
| 200 | 53.2 | 59.2 | 0.157 | 115.7 |
| 300 | 54.6 | 64.4 | 0.164 | 110.1 |
| 400 | 55.2 | 69.2 | 0.169 | 104.2 |
| 600 | 55.5 | 80.5 | 0.175 | 92.0 |
| 900 | 55.7 | 107.8 | 0.184 | 71.5 |

Sources of the error bar on the first-order volume expansion of S1779, added in quadrature
| Source | Arithmetic | Change (10⁻⁶/K) |
| --- | --- | --- |
| supercell, mesh and strain | 54.57 − 54.62 | −0.05 |
| the two theories | 64.38 − 54.62 | 9.76 |

Limits and warnings
No bar covers anharmonicity beyond the quasi-harmonic level or the functional's error.
In S1779 44% of the rms force at 600 K isn't harmonic, so its values at that temperature and above are rough.
No separate long-range electric term is added to the phonons, so the splitting of longitudinal from transverse optical modes is missing at Γ and rough near it.
Values above room temperature assume that the phase survives. The electrons' heat capacity is left out.

Wall time and hardware
The relaxation and the phonons at rest, under strain and at each volume, with their tests, in the learned potential, for S1779 (60 atoms in the cell): 209 s on one H100 and 20 CPU cores, both shared with up to five other calculations.
